# Charges and bonding: Y2V4Cu3O16, polymorph S3

The nominal charges in Y2V4Cu3O16 are Y +3, V +5, Cu +2 and O -2.

Charges and bonding of Y2V4Cu3O16 in polymorph S3
Structure: S3 (P1), 50 atoms
Spins: collinear, with opposed sublattices, the lowest order found in this cell; U − J: Cu 3.6 eV, as calculated in VASP for this composition, chosen within the range tried to match HSE06's moment
Method: Bader basins of the density in r²SCAN+U with rVV10, by critic2

Bader charges (e) and basin volumes (Å³), as each element's mean (± is the change with lighter settings and to HSE06, and at least 0.01)
Y: +2.31 ± 0.03, nominal charge +3, volume 11.9
V: +2.25 ± 0.07, nominal charge +5, volume 7.2
Cu: +1.32 ± 0.01, nominal charge +2, volume 9.9, sites from +1.26 to +1.35
O: -1.10 ± 0.02, nominal charge -2, volume 13.0, sites from -1.17 to -0.95
Nominal charges are assumed with the formula, for every polymorph alike, and need not be this structure's oxidation states

Hirshfeld charges (e), as each element's mean
Y +0.56, V +0.54, Cu +0.59, O -0.31

Least density on the line between neighbours (e/Å³), as a mean, with their mean distance and the ELF there
V–O: 1.32 at 1.72 Å, ELF 0.32
Cu–O: 0.59 at 1.96 Å, ELF 0.15
Y–O: 0.34 at 2.36 Å, ELF 0.12

Range of the smooth density's electrostatic energy at the nuclei, among each element's sites (eV; not core levels: no exchange, correlation or one-centre terms)
Y 0.26, V 0.27, Cu 0.17, O 0.61

Moments of 0.1 μB or more, in spheres (radii Cu 0.84 Å; the spin outside is missed, so projected moments can be larger)
Cu +0.77, -0.72, -0.77, -0.77, +0.72, -0.74

Wall time and hardware
r²SCAN+rVV10+U, self-consistent (for the charges), in VASP at 600 eV, 50 atoms of S3 (P1), 7 k-points, 276 bands: 3676 s on 16 CPU cores (AMD EPYC)
r²SCAN+rVV10+U, ELF of converged orbitals (for the charges), in VASP at 600 eV, 50 atoms of S3 (P1), 7 k-points, 276 bands: 14 s on 16 CPU cores (AMD EPYC)
r²SCAN+U, self-consistent (for the charges' error bars), in VASP at 500 eV, 50 atoms of S3 (P1), 4 k-points, 273 bands: 988 s on 16 CPU cores (AMD EPYC)
HSE06, self-consistent from converged r²SCAN+U orbitals (for the charges' error bars), in VASP at 500 eV, 50 atoms of S3 (P1), 4 k-points, 264 bands: 10152 s on 16 CPU cores (AMD EPYC)
Bader basins in critic2, 50 atoms of S3 (P1), grid 90×120×320: 14.8 s with 16 CPU threads (AMD EPYC)
Hirshfeld charges in critic2, 50 atoms of S3 (P1), grid 90×120×320: 22.8 s with 16 CPU threads (AMD EPYC)
